# Phonons of CsS in DFT: Cs3ReS3F

Calculated with VASP (r²SCAN+rVV10) and phonopy.

## The displacements

| Run | Atom | Displacement (Å) | Energy above the undisplaced cell (meV) | Restoring force over displacement (eV/Å²) | Electronic steps |
| --- | --- | --- | --- | --- | --- |
| 1 | S 1 | −0.0083 0.0144 0.0111 | 1.05 | 5.600 | 10 |
| 2 | S 4 | −0.0083 0.0144 0.0111 | 1.16 | 5.540 | 10 |
| 3 | S 13 | −0.0083 0.0144 0.0111 | 1.08 | 5.659 | 10 |
| 4 | S 16 | −0.0083 0.0144 0.0111 | 1.17 | 5.564 | 11 |
| 5 | Cs 19 | −0.0083 0.0144 0.0111 | 0.50 | 2.345 | 10 |
| 6 | Cs 19 | −0.0083 −0.0144 0.0111 | 0.39 | 2.204 | 11 |
| 7 | Cs 28 | −0.0083 0.0144 0.0111 | 0.31 | 1.532 | 12 |
| 8 | Cs 28 | −0.0083 −0.0144 0.0111 | 0.33 | 1.759 | 11 |
| 9 | S 1 | 0.0083 −0.0144 −0.0111 | 1.16 | 5.497 | 10 |
| 10 | S 4 | 0.0083 −0.0144 −0.0111 | 1.05 | 5.567 | 10 |
| 11 | S 13 | 0.0083 −0.0144 −0.0111 | 1.18 | 5.643 | 10 |
| 12 | S 16 | 0.0083 −0.0144 −0.0111 | 1.07 | 5.665 | 10 |
| 13 | Cs 19 | 0.0083 −0.0144 −0.0111 | 0.45 | 2.409 | 10 |
| 14 | Cs 19 | 0.0083 0.0144 −0.0111 | 0.50 | 2.224 | 10 |
| 15 | Cs 28 | 0.0083 −0.0144 −0.0111 | 0.30 | 1.510 | 10 |
| 16 | Cs 28 | 0.0083 0.0144 −0.0111 | 0.37 | 1.716 | 10 |

## The run that the report quotes

```
DAV:   4    -0.654619843932E+03    0.87917E-03   -0.19279E-02  2320   0.371E-01    0.809E-01
DAV:   5    -0.654621943630E+03   -0.20997E-02   -0.14439E-02  2416   0.231E-01    0.688E-01
DAV:   6    -0.654620213540E+03    0.17301E-02   -0.53723E-03  2272   0.157E-01    0.930E-02
DAV:   7    -0.654620223579E+03   -0.10038E-04   -0.10262E-03  2488   0.627E-02    0.855E-02
DAV:   8    -0.654620224574E+03   -0.99494E-06   -0.44328E-05  2472   0.175E-02    0.156E-02
DAV:   9    -0.654620219610E+03    0.49636E-05   -0.41260E-06  1944   0.489E-03    0.161E-02
DAV:  10    -0.654620219762E+03   -0.15165E-06   -0.43978E-07  1264   0.258E-03
   1 F= -.65462022E+03 E0= -.65462022E+03  d E =-.794147E-15
```

```
  FREE ENERGIE OF THE ION-ELECTRON SYSTEM (eV)
  ---------------------------------------------------
  free  energy   TOTEN  =      -654.62021976 eV

  energy  without entropy=     -654.62021976  energy(sigma->0) =     -654.62021976
 POSITION                                       TOTAL-FORCE (eV/Angst)
 -----------------------------------------------------------------------------------
      0.00000     -5.37603      8.22207        -0.000062      0.000528      0.005417
      4.65578      2.68801      8.22207        -0.001305      0.001153      0.006075
     -4.65577      2.68801      8.22207         0.000578     -0.000893      0.004757
      0.00000     -5.37603     10.34906        -0.000302      0.000687     -0.005270
      4.65578      2.68801     10.34906        -0.001007      0.001393     -0.004538
     -4.65577      2.68801     10.34906         0.000539     -0.001043     -0.005991
     -4.65578     -2.68801     10.34906        -0.000703      0.001569     -0.004538
     -0.00000      5.37603     10.34906         0.000634     -0.000988     -0.005991
      4.65577     -2.68801     10.34906        -0.000444      0.000605     -0.005270
     -4.65578     -2.68801      8.22207        -0.000346      0.001706      0.006075
     -0.00000      5.37603      8.22207         0.000485     -0.000947      0.004757
      4.65577     -2.68801      8.22207        -0.000427      0.000318      0.005417
     -0.00833      0.01442     17.52711         0.013179     -0.022827     -0.159387
     -0.00000     -0.00000      5.13528        -0.000219      0.000380      0.005866
     -0.00000      0.00000     11.32566        -0.000216      0.000374      0.006410
      0.00000     -0.00000     13.43585         0.000657     -0.001138     -0.004712
     -0.00000      0.00000      1.05509         0.002134     -0.003696      0.144673
     -0.00000     -0.00000      7.24547        -0.000001      0.000002     -0.005826
     -1.41733     -2.45488      9.28557        -0.001458     -0.003385     -0.000727
      3.23845      5.60916      9.28557         0.001828      0.004147      0.006786
     -1.41733     -2.45488      3.09519        -0.001900     -0.001231      0.000072
     -6.47690      0.00000      9.28557        -0.004505      0.000490      0.006786
      2.83465      0.00000      3.09519         0.002016      0.001030      0.000072
      2.83465     -0.00000      9.28557         0.003660     -0.000430     -0.000727
     -1.41733      2.45488      3.09519        -0.001121      0.001941     -0.001111
     -1.41733      2.45488      9.28557        -0.001360      0.002355      0.000011
      3.23845     -5.60916      9.28557        -0.003081      0.005336     -0.002719
     -2.98423     -5.16883      6.19038         0.001005      0.003863      0.003777
      1.67155      2.89521      6.19038        -0.000555     -0.001849     -0.000757
      1.67155      2.89521     12.38076        -0.001151     -0.000967      0.000315
     -3.34310     -0.00000      6.19038         0.001879     -0.000444     -0.000757
     -3.34310      0.00000     12.38076         0.001413      0.000513      0.000315
      5.96846     -0.00000      6.19038        -0.003848      0.001061      0.003777
      1.67155     -2.89521     12.38076         0.000015     -0.000026     -0.000796
     -2.98423      5.16883      6.19038        -0.005332      0.009235     -0.002508
      1.67155     -2.89521      6.19038        -0.000680      0.001177      0.000267
 -----------------------------------------------------------------------------------
    total drift:                               -0.000085      0.000154      0.000172
```

## Frequencies at the wave vectors that the supercell holds, in THz

(−0.333, 0.333, 0.333): 0.83 0.83 0.88 0.99 1.13 1.13 1.36 1.37 1.37 1.51 1.57 1.57 1.78 1.82 1.82 2.04 2.22 2.22 2.96 2.96 3.43 3.57 3.57 3.95 3.95 4.11 4.29 4.29 4.36 4.38 4.47 4.47 4.55 13.90 13.90 14.60

Further known sources of error: the phonons' missing dipole–dipole term.
